# Phonons of TlF3 in DFT: Yb5Tl3F24

Calculated with VASP (r²SCAN+rVV10) and phonopy.

## The displacements

| Run | Atom | Displacement (Å) | Energy above the undisplaced cell (meV) | Restoring force over displacement (eV/Å²) | Electronic steps |
| --- | --- | --- | --- | --- | --- |
| 1 | F 1 | −0.0115 0.0135 0.0092 | 2.12 | 7.680 | 8 |
| 2 | F 1 | −0.0115 −0.0135 −0.0092 | 2.01 | 7.117 | 8 |
| 3 | F 1 | 0.0000 −0.0118 0.0161 | 1.55 | 4.856 | 10 |
| 4 | F 7 | −0.0115 0.0135 0.0092 | 1.45 | 4.252 | 8 |
| 5 | F 7 | −0.0115 −0.0135 −0.0092 | 2.04 | 7.381 | 8 |
| 6 | F 7 | 0.0000 −0.0118 0.0161 | 1.99 | 7.170 | 10 |
| 7 | F 25 | −0.0115 0.0135 0.0092 | 2.12 | 8.044 | 8 |
| 8 | F 25 | −0.0115 −0.0135 −0.0092 | 1.24 | 3.546 | 8 |
| 9 | F 25 | 0.0000 −0.0118 0.0161 | 1.76 | 5.902 | 8 |
| 10 | Tl 73 | −0.0115 0.0135 0.0092 | 3.69 | 15.486 | 10 |
| 11 | Tl 73 | −0.0115 −0.0135 −0.0092 | 3.53 | 14.785 | 8 |
| 12 | Tl 73 | 0.0000 −0.0118 0.0161 | 3.03 | 12.139 | 10 |
| 13 | F 1 | 0.0115 −0.0135 −0.0092 | 2.17 | 7.923 | 8 |
| 14 | F 1 | 0.0115 0.0135 0.0092 | 1.97 | 6.849 | 8 |
| 15 | F 1 | 0.0000 0.0118 −0.0161 | 1.51 | 4.648 | 10 |
| 16 | F 7 | 0.0115 −0.0135 −0.0092 | 1.43 | 4.273 | 8 |
| 17 | F 7 | 0.0115 0.0135 0.0092 | 2.16 | 7.774 | 10 |
| 18 | F 7 | 0.0000 0.0118 −0.0161 | 2.06 | 7.186 | 8 |
| 19 | F 25 | 0.0115 −0.0135 −0.0092 | 2.26 | 8.021 | 8 |
| 20 | F 25 | 0.0115 0.0135 0.0092 | 1.34 | 3.515 | 8 |
| 21 | F 25 | 0.0000 0.0118 −0.0161 | 1.73 | 5.770 | 10 |
| 22 | Tl 73 | 0.0115 −0.0135 −0.0092 | 3.69 | 15.526 | 8 |
| 23 | Tl 73 | 0.0115 0.0135 0.0092 | 3.54 | 14.665 | 10 |
| 24 | Tl 73 | 0.0000 0.0118 −0.0161 | 3.00 | 12.089 | 10 |

## The run that the report quotes

```
DAV:   2    -0.166155102082E+04    0.19253E+00   -0.14943E+00 15016   0.568E+00    0.193E+00
DAV:   3    -0.166154371622E+04    0.73046E-02   -0.15546E-01 14368   0.155E+00    0.103E+00
DAV:   4    -0.166154706858E+04   -0.33524E-02   -0.52381E-02 12832   0.143E+00    0.386E-01
DAV:   5    -0.166154381912E+04    0.32495E-02   -0.10372E-02 15528   0.593E-01    0.760E-02
DAV:   6    -0.166154391498E+04   -0.95866E-04   -0.15681E-03 15024   0.172E-01    0.341E-02
DAV:   7    -0.166154392435E+04   -0.93686E-05   -0.10928E-04 10984   0.671E-02    0.720E-03
DAV:   8    -0.166154392690E+04   -0.25481E-05   -0.16243E-05  8272   0.169E-02
   1 F= -.16615439E+04 E0= -.16615439E+04  d E =-.172921E-42
```

```
  FREE ENERGIE OF THE ION-ELECTRON SYSTEM (eV)
  ---------------------------------------------------
  free  energy   TOTEN  =     -1661.54392690 eV

  energy  without entropy=    -1661.54392690  energy(sigma->0) =    -1661.54392690
 POSITION                                       TOTAL-FORCE (eV/Angst)
 -----------------------------------------------------------------------------------
     -1.98615     -7.43502      6.38366         0.000215     -0.000895     -0.000631
     -1.98615     -0.46279      1.64312         0.003070      0.000471     -0.000612
     -7.92266     -7.43502      1.64312        -0.000133     -0.007550     -0.003095
     -7.92266     -7.43502      6.38366        -0.001367      0.001281      0.000345
     -7.92266     -0.46279      1.64312        -0.011148      0.010820      0.010062
     -7.92266     -0.46279      6.38366        -0.002926      0.002191     -0.001365
     -6.91861      0.46279      4.01339        -0.009729      0.000294     -0.002652
     -6.91861      0.46279      8.75392        -0.001928     -0.001840     -0.000321
     -0.98210     -6.50945      8.75392         0.000170     -0.002362      0.001221
     -6.91861     -6.50945     -0.72714         0.007794     -0.014389      0.001848
     -6.91861     -6.50945      4.01339         0.000490     -0.007326      0.006844
     -6.91861     -6.50945      8.75392        -0.002539      0.000710      0.000243
     -4.95441     -9.99556      5.46767         0.001477     -0.002698     -0.000354
     -4.95441     -3.02333      0.72714         0.004387     -0.007062     -0.002849
     -4.95441     -3.02333      5.46767         0.000158      0.000995      0.001420
     -4.95441     -3.02333     10.20820        -0.001889     -0.000153     -0.000521
     -4.95441      3.94891      5.46767        -0.002493      0.002271      0.001012
    -10.89092     -3.02333      5.46767        -0.000883      0.006073      0.000548
     -3.95036     -3.94891     -1.64312         0.015081     -0.005339     -0.011194
     -3.95036     -3.94891      3.09741         0.006472     -0.002960      0.001279
     -3.95036     -3.94891      7.83794        -0.001059      0.002147     -0.000589
     -3.95036      3.02333      3.09741        -0.006788      0.003530     -0.000579
     -9.88687     -3.94891      3.09741        -0.005030      0.004102      0.001378
     -9.88687     -3.94891      7.83794        -0.001746      0.002422      0.000059
     -5.74352     -8.71529      7.69595         0.002169      0.003666     -0.008937
     -5.74352     -1.74306      2.95542        -0.010644      0.003372      0.008372
     -5.74352     -1.74306      7.69595        -0.006679      0.000702      0.000493
     -5.74352     -1.74306     12.43648        -0.007142      0.000801      0.001557
     -5.74352     -8.71529     -1.78511        -0.000829      0.005442      0.001403
     -5.74352     -8.71529      2.95542        -0.001192      0.000697     -0.005073
     -9.09776     -5.22918     10.06622         0.007612     -0.000549      0.009109
     -3.16125     -5.22918      0.58516         0.060853     -0.001410      0.008470
     -3.16125     -5.22918      5.32569         0.006600      0.000469      0.000524
     -3.16125     -5.22918     10.06622         0.005293      0.000737     -0.000501
     -9.09776     -5.22918      0.58516        -0.004102     -0.000483     -0.002637
     -9.09776     -5.22918      5.32569         0.004247      0.001460      0.001221
     -2.77526     -1.74306     -0.58516        -0.003012     -0.001619     -0.002515
     -2.77526     -1.74306      4.15537        -0.002760     -0.000481      0.000783
     -2.77526     -1.74306      8.89591        -0.005680     -0.001225     -0.000920
     -8.71177     -1.74306     -0.58516        -0.010085      0.002816     -0.000743
     -8.71177     -1.74306      4.15537        -0.012585      0.004739     -0.001717
     -8.71177     -1.74306      8.89591        -0.005880     -0.000924     -0.001002
     -6.12950      1.74306      1.78511         0.000699     -0.000617      0.002851
     -6.12950      1.74306      6.52564         0.000738     -0.000899      0.000668
     -6.12950      1.74306     11.26617         0.006028     -0.000361     -0.000543
     -6.12950     -5.22918     -2.95542         0.018112     -0.005132     -0.002875
     -6.12950     -5.22918      1.78511         0.027425     -0.004411     -0.061203
     -6.12950     -5.22918      6.52564         0.004610     -0.000299      0.001300
     -7.92266     -3.02333     11.12419        -0.000547     -0.004950      0.002316
     -1.98615     -3.02333      1.64312         0.005931     -0.006932     -0.000309
     -1.98615     -3.02333      6.38366         0.003150     -0.002508     -0.000222
     -7.92266     -9.99556      6.38366         0.000770      0.001028     -0.004152
     -7.92266     -3.02333      1.64312        -0.009831      0.007134      0.005789
     -7.92266     -3.02333      6.38366        -0.000753      0.000844      0.000395
     -6.91861      3.02333      4.01339        -0.003739     -0.002628     -0.001684
     -0.98210     -3.94891      4.01339         0.001450      0.001601      0.000333
     -6.91861    -10.92114      4.01339         0.001570     -0.000392     -0.000046
     -6.91861     -3.94891     -0.72714         0.049413     -0.048308      0.004802
     -6.91861     -3.94891      4.01339         0.001090      0.005345      0.006961
     -6.91861     -3.94891      8.75392        -0.000462      0.000938      0.000518
     -4.95441     -7.43502      5.46767         0.002151      0.001239     -0.001149
     -4.95441     -0.46279      0.72714         0.001390      0.011840     -0.001703
     -4.95441     -0.46279      5.46767        -0.001046      0.002462     -0.000900
     -4.95441     -0.46279     10.20820         0.000523      0.002233     -0.000448
    -10.89092     -0.46279      0.72714         0.005437      0.003839      0.005460
     -4.95441     -7.43502      0.72714         0.011027     -0.007493     -0.001441
     -9.88687      0.46279      3.09741         0.025316     -0.042861     -0.037408
     -3.95036     -6.50945      3.09741         0.005856     -0.003517     -0.004500
     -3.95036     -6.50945      7.83794         0.001833      0.000581     -0.000681
     -3.95036      0.46279      3.09741        -0.000295     -0.000656      0.000117
     -3.95036      0.46279      7.83794        -0.001883     -0.000277      0.001140
     -9.88687     -6.50945      7.83794        -0.000954      0.001883      0.001959
     -5.15718     -5.24270     -0.20452        -0.264365      0.151830      0.120429
     -5.16869     -5.22918      4.54520        -0.008600      0.002383     -0.011501
     -5.16869     -5.22918      9.28573         0.001811     -0.005111     -0.001670
     -5.16869      1.74306      4.54520         0.013924      0.000441     -0.000994
     -5.16869      1.74306      9.28573         0.002520     -0.003721     -0.002659
     -5.16869    -12.20141      4.54520        -0.006206      0.002182     -0.008171
     -3.73607     -8.71529      6.91547        -0.007468      0.008927      0.001936
     -3.73607     -1.74306      2.17494        -0.017503     -0.012187     -0.016196
     -3.73607     -1.74306      6.91547         0.001871      0.001349     -0.000976
     -9.67258     -8.71529      6.91547         0.006606     -0.004460      0.001339
     -9.67258     -1.74306      2.17494         0.013073     -0.036472     -0.019826
     -9.67258     -1.74306      6.91547         0.005635     -0.009137      0.012354
     -8.13695      1.74306      2.56559         0.047214      0.021103     -0.023089
     -2.20044     -5.22918      2.56559         0.000424      0.006200      0.017894
     -2.20044     -5.22918      7.30613        -0.003341      0.000510      0.000889
     -2.20044      1.74306      2.56559         0.007261      0.022188      0.024509
     -8.13695     -5.22918      2.56559         0.033120      0.003956     -0.019728
     -8.13695     -5.22918      7.30613         0.003306     -0.003252     -0.001940
     -6.70433     -1.74306      9.67639         0.003887      0.001039      0.000257
     -6.70433      5.22918      4.93586        -0.003943     -0.000151     -0.001091
     -6.70433     -8.71529      0.19533        -0.021075     -0.008298      0.005118
     -6.70433     -8.71529      4.93586        -0.002578      0.003778      0.005535
     -6.70433     -1.74306      0.19533         0.022104     -0.046253     -0.003368
     -6.70433     -1.74306      4.93586         0.011470     -0.008511     -0.003788
 -----------------------------------------------------------------------------------
    total drift:                               -0.000249      0.000159      0.000389
```

## Frequencies at the wave vectors that the supercell holds, in THz

(0.500, 0.500, 0.000): 1.41 1.41 1.86 1.86 1.97 1.97 3.16 3.16 3.17 3.17 3.94 3.94 3.98 3.98 4.82 4.82 5.58 5.58 5.71 5.71 5.77 5.77 5.89 5.89 7.12 7.12 7.67 7.67 8.02 8.02 8.47 8.47 8.97 8.97 10.13 10.13 10.92 10.92 11.23 11.23 11.40 11.40 12.31 12.31 14.27 14.27 14.61 14.61

(−0.333, 0.000, 0.333): 1.45 1.79 1.97 2.27 2.31 2.38 2.68 2.81 2.93 3.28 3.84 3.90 4.27 4.54 4.81 5.00 5.09 5.35 5.61 6.02 6.24 6.38 6.53 6.55 6.95 7.24 7.41 7.41 8.03 8.04 8.33 8.46 8.63 8.81 9.46 9.48 10.33 10.63 10.85 10.90 11.74 12.27 12.76 13.01 13.26 13.45 15.15 15.17

(−0.167, 0.500, −0.333): 1.79 1.79 2.07 2.07 2.43 2.43 2.65 2.65 3.55 3.55 3.68 3.68 4.14 4.14 4.66 4.66 5.19 5.19 5.42 5.42 6.09 6.09 6.69 6.69 7.07 7.07 7.37 7.37 8.03 8.03 8.56 8.56 9.12 9.12 9.40 9.40 10.70 10.70 10.91 10.91 11.96 11.96 12.37 12.37 14.32 14.32 14.72 14.72

Further known sources of error: the phonons' missing dipole–dipole term.
